# A search under pressure: SbWS4F

DFT here is VASP in r²SCAN+rVV10.

S34 at 5 GPa, as DFT relaxed it:
P1; a 5.387, b 9.291, c 16.063, α 86.5, β 83.0, γ 89.6
Sb 0.468 0.820 0.448
Sb 0.894 0.070 0.611
Sb 0.519 0.335 0.405
Sb 0.036 0.117 0.290
Sb 0.376 0.287 0.727
Sb 0.945 0.584 0.568
W 0.786 0.115 0.008
W 0.285 0.613 0.008
W 0.786 0.783 0.007
W 0.286 0.281 0.009
W 0.783 0.449 0.009
W 0.283 0.946 0.008
S 0.684 0.510 0.284
S 0.943 0.236 0.419
S 0.368 0.859 0.709
S 0.120 0.756 0.276
S 0.478 0.185 0.285
S 0.470 0.170 0.598
S 0.048 0.548 0.305
S 0.406 0.521 0.639
S 0.915 0.938 0.107
S 0.416 0.101 0.106
S 0.488 0.123 0.909
S 0.989 0.293 0.911
S 0.917 0.606 0.106
S 0.487 0.789 0.909
S 0.292 0.652 0.740
S 0.006 0.884 0.379
S 0.934 0.220 0.732
S 0.730 0.895 0.732
S 0.419 0.770 0.106
S 0.916 0.272 0.108
S 0.988 0.959 0.907
S 0.489 0.457 0.909
S 0.414 0.438 0.109
S 0.984 0.624 0.910
F 0.206 0.817 0.547
F 0.456 0.029 0.454
F 0.686 0.829 0.540
F 0.207 0.587 0.470
F 0.956 0.375 0.563
F 0.726 0.575 0.476
Sb has 3 or 4 S/F at 1.95–2.89 Å; W has 6 S at 2.37–2.40 Å; S–S contacts of 1.99–2.12 Å.

VASP's OSZICAR for S34 at 5 GPa, and the stress from its OUTCAR, to which the script adds a correction for the finite basis (the Pulay stress):
       N       E                     dE             d eps       ncg     rms          rms(c)
DAV:   1    -0.711529127942E+03   -0.71153E+03   -0.11939E+01 12496   0.169E+01    0.736E+01
DAV:   2    -0.711537962842E+03   -0.88349E-02   -0.10946E+00 14072   0.103E+01    0.485E+01
DAV:   3    -0.711558945131E+03   -0.20982E-01   -0.49081E-01 14160   0.829E+00    0.661E+00
DAV:   4    -0.711534422044E+03    0.24523E-01   -0.21800E-01 14008   0.422E+00    0.117E+00
DAV:   5    -0.711531157242E+03    0.32648E-02   -0.83104E-02 14288   0.196E+00    0.560E-01
DAV:   6    -0.711531295066E+03   -0.13782E-03   -0.10203E-02 13864   0.634E-01    0.246E-01
DAV:   7    -0.711531357016E+03   -0.61950E-04   -0.19540E-03 13688   0.236E-01    0.192E-01
DAV:   8    -0.711531310244E+03    0.46772E-04   -0.35195E-04 11880   0.126E-01    0.437E-02
DAV:   9    -0.711531299401E+03    0.10843E-04   -0.49187E-05  7872   0.587E-02
   1 F= -.71153130E+03 E0= -.71153130E+03  d E =-.233715E-35
  in kB      48.05035    48.13158    48.02252     0.00302     0.03764     0.04685
  external pressure =       48.07 kB  Pullay stress =        0.00 kB

S2 at 5 GPa, as DFT relaxed it:
P1; a 5.393, b 9.247, c 16.267, α 95.0, β 99.0, γ 90.1
Sb 0.089 0.163 0.542
Sb 0.526 0.870 0.396
Sb 0.122 0.683 0.597
Sb 0.681 0.929 0.721
Sb 0.967 0.624 0.272
Sb 0.557 0.390 0.451
W 0.902 0.865 0.996
W 0.403 0.363 0.997
W 0.902 0.200 0.997
W 0.403 0.697 0.997
W 0.906 0.532 0.998
W 0.404 0.031 0.997
S 0.261 0.339 0.724
S 0.579 0.754 0.603
S 0.442 0.998 0.265
S 0.641 0.312 0.713
S 0.127 0.876 0.715
S 0.520 0.678 0.279
S 0.203 0.555 0.728
S 0.010 0.418 0.366
S 0.025 0.019 0.898
S 0.522 0.847 0.898
S 0.620 0.879 0.095
S 0.118 0.716 0.096
S 0.025 0.351 0.899
S 0.617 0.212 0.095
S 0.007 0.240 0.280
S 0.636 0.136 0.627
S 0.069 0.798 0.390
S 0.387 0.214 0.270
S 0.523 0.182 0.898
S 0.023 0.683 0.898
S 0.113 0.047 0.094
S 0.616 0.545 0.095
S 0.528 0.515 0.899
S 0.118 0.381 0.097
F 0.808 0.149 0.447
F 0.056 0.953 0.538
F 0.299 0.131 0.452
F 0.837 0.404 0.547
F 0.593 0.601 0.455
F 0.347 0.424 0.542
Sb has 3 S/F at 1.95–2.54 Å; W has 6 S at 2.37–2.40 Å; S–S contacts of 2.02–2.09 Å; W–W contacts of 3.07–3.08 Å.

VASP's OSZICAR for S2 at 5 GPa, and the stress from its OUTCAR, to which the script adds a correction for the finite basis (the Pulay stress):
       N       E                     dE             d eps       ncg     rms          rms(c)
DAV:   1    -0.713065318350E+03   -0.71307E+03   -0.19395E+01 13584   0.234E+01    0.753E+01
DAV:   2    -0.711480457553E+03    0.15849E+01   -0.45061E+00 13800   0.158E+01    0.519E+01
DAV:   3    -0.711811602706E+03   -0.33115E+00   -0.10990E+00 13888   0.113E+01    0.593E+00
DAV:   4    -0.711506869328E+03    0.30473E+00   -0.39724E-01 13752   0.478E+00    0.187E+00
DAV:   5    -0.711530012157E+03   -0.23143E-01   -0.22166E-01 14128   0.263E+00    0.181E+00
DAV:   6    -0.711530577509E+03   -0.56535E-03   -0.25264E-02 14080   0.616E-01    0.127E+00
DAV:   7    -0.711528537609E+03    0.20399E-02   -0.55258E-03 13368   0.502E-01    0.841E-01
DAV:   8    -0.711528409266E+03    0.12834E-03   -0.56509E-03 13456   0.414E-01    0.251E-01
DAV:   9    -0.711528116442E+03    0.29282E-03   -0.11625E-03 12568   0.268E-01    0.201E-01
DAV:  10    -0.711528142605E+03   -0.26163E-04   -0.44541E-04 12392   0.110E-01    0.129E-01
DAV:  11    -0.711528141834E+03    0.77130E-06   -0.16904E-05  6264   0.884E-02
   1 F= -.71152814E+03 E0= -.71152814E+03  d E =-.344498E-36
  in kB      48.07614    47.87250    48.24747    -0.01399     0.06139     0.22662
  external pressure =       48.07 kB  Pullay stress =        0.00 kB

S16 at 5 GPa, as DFT relaxed it:
P1; a 5.378, b 9.238, c 16.098, α 95.7, β 90.2, γ 90.0
Sb 0.317 0.757 0.456
Sb 0.828 0.511 0.603
Sb 0.305 0.262 0.401
Sb 0.786 0.464 0.275
Sb 0.326 0.308 0.729
Sb 0.816 0.015 0.548
W 0.267 0.969 0.003
W 0.766 0.467 0.002
W 0.265 0.301 0.002
W 0.767 0.799 0.002
W 0.267 0.635 0.003
W 0.768 0.133 0.001
S 0.322 0.426 0.288
S 0.830 0.315 0.387
S 0.847 0.681 0.733
S 0.786 0.848 0.288
S 0.353 0.092 0.271
S 0.787 0.351 0.718
S 0.402 0.877 0.275
S 0.320 0.073 0.633
S 0.097 0.153 0.101
S 0.605 0.984 0.100
S 0.597 0.949 0.903
S 0.103 0.784 0.904
S 0.101 0.485 0.101
S 0.600 0.283 0.904
S 0.290 0.921 0.718
S 0.813 0.697 0.372
S 0.292 0.451 0.614
S 0.904 0.896 0.729
S 0.600 0.315 0.100
S 0.099 0.819 0.101
S 0.100 0.117 0.902
S 0.595 0.616 0.904
S 0.601 0.651 0.102
S 0.098 0.453 0.904
F 0.557 0.775 0.551
F 0.332 0.548 0.465
F 0.067 0.761 0.548
F 0.569 0.006 0.456
F 0.820 0.225 0.540
F 0.060 0.003 0.454
Sb has 3 or 4 S/F at 1.95–2.94 Å; W has 6 S at 2.37–2.40 Å; S–S contacts of 2.02–2.10 Å; W–W contacts of 3.07 Å.

VASP's OSZICAR for S16 at 5 GPa, and the stress from its OUTCAR, to which the script adds a correction for the finite basis (the Pulay stress):
       N       E                     dE             d eps       ncg     rms          rms(c)
DAV:   1    -0.711705002937E+03   -0.71171E+03   -0.10026E+01 10392   0.185E+01    0.702E+01
DAV:   2    -0.711505567450E+03    0.19944E+00   -0.14392E+00 12312   0.103E+01    0.453E+01
DAV:   3    -0.711548929442E+03   -0.43362E-01   -0.44892E-01 12184   0.743E+00    0.227E+00
DAV:   4    -0.711523582605E+03    0.25347E-01   -0.19418E-01 12368   0.343E+00    0.121E+00
DAV:   5    -0.711520995668E+03    0.25869E-02   -0.47431E-02 12296   0.132E+00    0.102E+00
DAV:   6    -0.711521018940E+03   -0.23272E-04   -0.76278E-03 12608   0.417E-01    0.389E-01
DAV:   7    -0.711520960527E+03    0.58413E-04   -0.11917E-03 11856   0.219E-01    0.157E-01
DAV:   8    -0.711520935198E+03    0.25329E-04   -0.67819E-04 11488   0.248E-01    0.816E-02
DAV:   9    -0.711520940784E+03   -0.55866E-05   -0.25658E-04  9360   0.812E-02    0.431E-02
DAV:  10    -0.711520931265E+03    0.95196E-05   -0.12783E-05  5376   0.592E-02
   1 F= -.71152093E+03 E0= -.71152093E+03  d E =-.292463E-71
  in kB      49.12132    48.93552    48.90700    -0.02317    -0.04125    -0.03289
  external pressure =       48.99 kB  Pullay stress =        0.00 kB

SbF3 at 5 GPa, as DFT relaxed it:
P21; a 8.010, b 6.904, c 8.418, α 90.0, β 118.1, γ 90.0
Sb 2a 0.576 0.269 0.572
Sb 2a 0.078 0.216 0.567
Sb 2a 0.414 0.689 0.918
Sb 2a 0.092 0.311 0.071
F 2a 0.412 0.492 0.581
F 2a 0.332 0.962 0.892
F 2a 0.052 0.519 0.646
F 2a 0.196 0.780 0.547
F 2a 0.553 0.850 0.684
F 2a 0.324 0.331 0.984
F 2a 0.947 0.884 0.636
F 2a 0.673 0.623 0.518
F 2a 0.509 0.230 0.826
F 2a 0.812 0.541 0.874
F 2a 0.022 0.720 0.181
F 2a 0.149 0.673 0.953
Sb has 4 F at 1.97–2.34 Å.

VASP's OSZICAR for SbF3 at 5 GPa, and the stress from its OUTCAR, to which the script adds a correction for the finite basis (the Pulay stress):
       N       E                     dE             d eps       ncg     rms          rms(c)
DAV:   1    -0.349211515580E+03   -0.34921E+03   -0.74252E+00 14608   0.325E+01    0.197E+00
DAV:   2    -0.349245195451E+03   -0.33680E-01   -0.63486E-01 14520   0.111E+01    0.991E-01
DAV:   3    -0.349249234503E+03   -0.40391E-02   -0.13126E-01 15288   0.561E+00    0.490E-01
DAV:   4    -0.349251142107E+03   -0.19076E-02   -0.20964E-02 14632   0.186E+00    0.453E-01
DAV:   5    -0.349251221469E+03   -0.79363E-04   -0.26255E-03 15208   0.530E-01    0.262E-01
DAV:   6    -0.349250740103E+03    0.48137E-03   -0.18308E-03 15088   0.103E+00    0.468E-02
DAV:   7    -0.349250655578E+03    0.84526E-04   -0.29552E-04 10992   0.169E-01    0.210E-02
DAV:   8    -0.349250622572E+03    0.33006E-04   -0.15951E-05  5912   0.111E-01    0.119E-02
DAV:   9    -0.349250599984E+03    0.22588E-04   -0.63366E-05  8224   0.645E-02    0.560E-03
DAV:  10    -0.349250600172E+03   -0.18827E-06   -0.70768E-06  5208   0.585E-02
   1 F= -.34925060E+03 E0= -.34925060E+03  d E =-.546847E-27
  in kB      46.36343    46.08499    45.81565     0.00000     0.00000     0.30633
  external pressure =       46.09 kB  Pullay stress =        0.00 kB

SbS2 at 5 GPa, as DFT relaxed it:
C2/m; a 15.170, b 3.833, c 10.852, α 90.0, β 126.5, γ 90.0
Sb 4i 0.804 0.500 0.405
Sb 4i 0.892 0.500 0.113
S 4i 0.841 0.500 0.660
S 4i 0.785 0.000 0.150
S 4i 0.420 0.500 0.960
S 4i 0.033 0.000 0.439
Sb has 5 S at 2.49–2.77 Å; S–S contacts of 2.04–2.07 Å.

VASP's OSZICAR for SbS2 at 5 GPa, and the stress from its OUTCAR, to which the script adds a correction for the finite basis (the Pulay stress):
       N       E                     dE             d eps       ncg     rms          rms(c)
DAV:   1    -0.166579123651E+03   -0.16658E+03   -0.32800E+00  6000   0.174E+01    0.224E+00
DAV:   2    -0.166583771311E+03   -0.46477E-02   -0.22650E-01  6280   0.731E+00    0.159E+00
DAV:   3    -0.166594217327E+03   -0.10446E-01   -0.68339E-02  6816   0.294E+00    0.519E-01
DAV:   4    -0.166593184379E+03    0.10329E-02   -0.11613E-02  6336   0.176E+00    0.211E-01
DAV:   5    -0.166593039081E+03    0.14530E-03   -0.12482E-03  6440   0.520E-01    0.692E-02
DAV:   6    -0.166593124108E+03   -0.85027E-04   -0.15169E-04  6040   0.201E-01    0.562E-02
DAV:   7    -0.166593089274E+03    0.34834E-04   -0.15031E-05  3488   0.594E-02    0.577E-03
DAV:   8    -0.166593098650E+03   -0.93763E-05   -0.24507E-06  2784   0.614E-02    0.884E-03
DAV:   9    -0.166593094835E+03    0.38154E-05   -0.19105E-06  2784   0.298E-02    0.133E-03
DAV:  10    -0.166593094842E+03   -0.74233E-08   -0.15399E-06  2592   0.420E-02
   1 F= -.16659309E+03 E0= -.16659309E+03  d E =-.226277E-20
  in kB      49.67017    49.41402    50.22665     0.00000    -0.00000     0.03216
  external pressure =       49.77 kB  Pullay stress =        0.00 kB

WS2 at 5 GPa, as DFT relaxed it:
P63/mmc; a 3.134, b 3.134, c 11.839, α 90.0, β 90.0, γ 120.0
W 2d 0.333 0.667 0.750
S 4f 0.333 0.667 0.118
W has 6 S at 2.39 Å.

VASP's OSZICAR for WS2 at 5 GPa, and the stress from its OUTCAR, to which the script adds a correction for the finite basis (the Pulay stress):
       N       E                     dE             d eps       ncg     rms          rms(c)
DAV:   1    -0.143003934550E+03   -0.14300E+03   -0.16751E+00  2384   0.749E+00    0.454E+01
DAV:   2    -0.142995264855E+03    0.86697E-02   -0.69141E-02  3056   0.985E-01    0.282E+01
DAV:   3    -0.143001443654E+03   -0.61788E-02   -0.41447E-02  2784   0.806E-01    0.507E-01
DAV:   4    -0.142996543771E+03    0.48999E-02   -0.18559E-02  2576   0.428E-01    0.276E-01
DAV:   5    -0.142996746608E+03   -0.20284E-03   -0.10647E-03  2944   0.145E-01    0.428E-01
DAV:   6    -0.142996739719E+03    0.68889E-05   -0.90251E-05  2848   0.384E-02    0.195E-01
DAV:   7    -0.142996743906E+03   -0.41868E-05   -0.37981E-06  2640   0.915E-03    0.387E-02
DAV:   8    -0.142996742749E+03    0.11566E-05   -0.12293E-06  1952   0.532E-03
   1 F= -.14299674E+03 E0= -.14299674E+03  d E =-.153411E-23
  in kB      46.40723    46.40723    46.20897     0.00000    -0.00000     0.00000
  external pressure =       46.34 kB  Pullay stress =        0.00 kB

S at 5 GPa, as DFT relaxed it:
Fddd (origin choice 1); a 9.490, b 11.848, c 23.211, α 90.0, β 90.0, γ 90.0
S 32h 0.229 0.166 0.820
S 32h 0.068 0.138 0.877
S 32h 0.159 0.082 0.951
S 32h 0.155 0.710 0.510
S–S contacts of 2.03–2.05 Å.

VASP's OSZICAR for S at 5 GPa, and the stress from its OUTCAR, to which the script adds a correction for the finite basis (the Pulay stress):
       N       E                     dE             d eps       ncg     rms          rms(c)
DAV:   1    -0.248665980827E+03   -0.24867E+03   -0.58788E+00  6690   0.746E+00    0.435E+00
DAV:   2    -0.248655406312E+03    0.10575E-01   -0.14280E-01  7688   0.115E+00    0.287E+00
DAV:   3    -0.248657408066E+03   -0.20018E-02   -0.60527E-02  7330   0.618E-01    0.249E-01
DAV:   4    -0.248656473511E+03    0.93456E-03   -0.11285E-02  6904   0.262E-01    0.161E-01
DAV:   5    -0.248656488819E+03   -0.15309E-04   -0.83954E-04  8266   0.682E-02    0.989E-02
DAV:   6    -0.248656492988E+03   -0.41689E-05   -0.73618E-05  7360   0.255E-02
   1 F= -.24865649E+03 E0= -.24865649E+03  d E =-.160812E-10
  in kB      49.90517    50.23023    49.01154     0.00000     0.00000    -0.00000
  external pressure =       49.72 kB  Pullay stress =        0.00 kB
